# A comparison of methods: Zr5Po4F12 (part 2 of 2)

The nominal charges in Zr5Po4F12 are Zr +4, Po -2 and F -1.

VASP's OUTCAR for polymorph S14, relaxed in r2SCAN+D4
  FREE ENERGIE OF THE ION-ELECTRON SYSTEM (eV)
  ---------------------------------------------------
  free  energy   TOTEN  =      -923.91686686 eV
  energy  without entropy=     -923.91686686  energy(sigma->0) =     -923.91686686
  Edisp (eV):   -2.56321
  in kB      -2.29341     0.68636    -0.85771     1.02397    -0.16533    -0.02928
  external pressure =       -0.82 kB  Pullay stress =        0.00 kB
 VOLUME and BASIS-vectors are now :
 -----------------------------------------------------------------------------
  energy-cutoff  :      600.00
  volume of cell :      828.37
      direct lattice vectors                 reciprocal lattice vectors
     7.900837000  0.000000000 -0.000000000     0.126568869  0.040364188  0.024875619
    -2.406496000  7.545983000 -0.000000000    -0.000000000  0.132520839  0.031525894
    -1.676640000 -3.305363000 13.894276000     0.000000000  0.000000000  0.071972084
  length of vectors
     7.900837000  7.920421860 14.380106113     0.135158213  0.136219143  0.071972084

VASP's OUTCAR for polymorph S14, relaxed in r2SCAN+rVV10
  FREE ENERGIE OF THE ION-ELECTRON SYSTEM (eV)
  ---------------------------------------------------
  free  energy   TOTEN  =      -908.27033520 eV
  energy  without entropy=     -908.27033520  energy(sigma->0) =     -908.27033520
  in kB      -6.15623    -2.86878    -4.62456     1.05826    -0.21410     0.00442
  external pressure =       -4.55 kB  Pullay stress =        0.00 kB
 VOLUME and BASIS-vectors are now :
 -----------------------------------------------------------------------------
  energy-cutoff  :      600.00
  volume of cell :      828.37
      direct lattice vectors                 reciprocal lattice vectors
     7.900837000 -0.000000000  0.000000000     0.126568869  0.040364188  0.024875619
    -2.406496000  7.545983000 -0.000000000    -0.000000000  0.132520839  0.031525894
    -1.676640000 -3.305363000 13.894276000    -0.000000000  0.000000000  0.071972084
  length of vectors
     7.900837000  7.920421860 14.380106113     0.135158213  0.136219143  0.071972084

VASP's OUTCAR for polymorph S143, relaxed in r2SCAN+D3(BJ)
  FREE ENERGIE OF THE ION-ELECTRON SYSTEM (eV)
  ---------------------------------------------------
  free  energy   TOTEN  =      -924.97645244 eV
  energy  without entropy=     -924.95027158  energy(sigma->0) =     -924.96336201
 Edisp (eV)   -3.48860
  in kB      -2.92072    -2.36727    -3.66012     0.06968     0.68086     0.67803
  external pressure =       -2.98 kB  Pullay stress =        0.00 kB
 VOLUME and BASIS-vectors are now :
 -----------------------------------------------------------------------------
  energy-cutoff  :      600.00
  volume of cell :      951.54
      direct lattice vectors                 reciprocal lattice vectors
     4.118345678  0.005984206  0.008009743     0.242795322  0.004051057  0.007577505
    -0.113823533  6.859219375 -0.019962760    -0.000225223  0.145805438  0.006868833
    -1.024819752 -1.588521182 33.686104267    -0.000057864  0.000085443  0.029688100
  length of vectors
     4.118357815  6.860192763 33.739106031     0.242947315  0.145967316  0.029688279

VASP's OUTCAR for polymorph S143, relaxed in r2SCAN+D4
  FREE ENERGIE OF THE ION-ELECTRON SYSTEM (eV)
  ---------------------------------------------------
  free  energy   TOTEN  =      -923.85514019 eV
  energy  without entropy=     -923.82148619  energy(sigma->0) =     -923.83831319
  Edisp (eV):   -2.30659
  in kB      -4.94197    -5.32965    -4.97782    -0.32692    -0.01718    -1.89204
  external pressure =       -5.08 kB  Pullay stress =        0.00 kB
 VOLUME and BASIS-vectors are now :
 -----------------------------------------------------------------------------
  energy-cutoff  :      600.00
  volume of cell :      972.87
      direct lattice vectors                 reciprocal lattice vectors
     4.131420554 -0.001245446  0.001511910     0.242045578  0.003619870  0.008222187
    -0.102929075  6.904706486 -0.009804276     0.000040654  0.144841031  0.008223268
    -1.129637461 -1.936074651 34.106752349    -0.000010718  0.000041475  0.029321707
  length of vectors
     4.131421018  6.905480590 34.180330918     0.242212241  0.145074285  0.029321738

VASP's OUTCAR for polymorph S143, relaxed in r2SCAN+rVV10
  FREE ENERGIE OF THE ION-ELECTRON SYSTEM (eV)
  ---------------------------------------------------
  free  energy   TOTEN  =      -907.62525433 eV
  energy  without entropy=     -907.59751016  energy(sigma->0) =     -907.61138224
  in kB      -3.12843    -4.97897    -4.54782     0.77080     1.21263     0.55201
  external pressure =       -4.22 kB  Pullay stress =        0.00 kB
 VOLUME and BASIS-vectors are now :
 -----------------------------------------------------------------------------
  energy-cutoff  :      600.00
  volume of cell :      953.49
      direct lattice vectors                 reciprocal lattice vectors
     4.115139483 -0.000000000  0.000000000     0.243005129  0.004373066  0.008034536
    -0.123724691  6.875207795 -0.000000000     0.000000000  0.145450149  0.006446584
    -1.087397247 -1.493700319 33.701406524     0.000000000  0.000000000  0.029672352
  length of vectors
     4.115139483  6.876320966 33.752012905     0.243177240  0.145592941  0.029672352

VASP's OUTCAR for polymorph S227, relaxed in r2SCAN+D3(BJ)
  FREE ENERGIE OF THE ION-ELECTRON SYSTEM (eV)
  ---------------------------------------------------
  free  energy   TOTEN  =      -924.33630024 eV
  energy  without entropy=     -924.32175223  energy(sigma->0) =     -924.32902624
 Edisp (eV)   -3.49370
  in kB      -4.05572    -4.03459    -3.94990    -0.10441    -0.09408     0.40665
  external pressure =       -4.01 kB  Pullay stress =        0.00 kB
 VOLUME and BASIS-vectors are now :
 -----------------------------------------------------------------------------
  energy-cutoff  :      600.00
  volume of cell :      954.62
      direct lattice vectors                 reciprocal lattice vectors
     4.108469670 -0.000426628  0.084924591     0.243348067  0.000261047  0.002495844
    -0.007221490  6.647021859  0.008873844    -0.000066548  0.150437935  0.003975179
    -0.357439019 -0.923609254 34.947374103    -0.000591336 -0.000038834  0.028607379
  length of vectors
     4.109347320  6.647031705 34.961404053     0.243361006  0.150490461  0.028613516

VASP's OUTCAR for polymorph S227, relaxed in r2SCAN+D4
  FREE ENERGIE OF THE ION-ELECTRON SYSTEM (eV)
  ---------------------------------------------------
  free  energy   TOTEN  =      -923.03840770 eV
  energy  without entropy=     -923.01121924  energy(sigma->0) =     -923.02481347
  Edisp (eV):   -2.31293
  in kB      -5.34186    -4.89995    -2.82335    -0.24454     0.42014    -0.61388
  external pressure =       -4.36 kB  Pullay stress =        0.00 kB
 VOLUME and BASIS-vectors are now :
 -----------------------------------------------------------------------------
  energy-cutoff  :      600.00
  volume of cell :      988.08
      direct lattice vectors                 reciprocal lattice vectors
     4.128464546 -0.001100028  0.007885434     0.242234176 -0.000089658 -0.007013448
     0.002971364  6.673748000  0.017311174     0.000045231  0.149848023 -0.002777144
     1.038675196  0.664390189 35.865820404    -0.000053279 -0.000072307  0.027884581
  length of vectors
     4.128472223  6.673771113 35.887007869     0.242335702  0.149873762  0.027884726

VASP's OUTCAR for polymorph S227, relaxed in r2SCAN+rVV10
  FREE ENERGIE OF THE ION-ELECTRON SYSTEM (eV)
  ---------------------------------------------------
  free  energy   TOTEN  =      -906.74123189 eV
  energy  without entropy=     -906.72489539  energy(sigma->0) =     -906.73306364
  in kB      -4.37529    -3.89346    -4.48703    -0.08812    -0.00082    -0.37118
  external pressure =       -4.25 kB  Pullay stress =        0.00 kB
 VOLUME and BASIS-vectors are now :
 -----------------------------------------------------------------------------
  energy-cutoff  :      600.00
  volume of cell :      965.58
      direct lattice vectors                 reciprocal lattice vectors
     4.106630087  0.000000000  0.000000000     0.243508663 -0.000173438 -0.006626469
     0.004721616  6.629209769  0.000000000     0.000000000  0.150847542 -0.002416809
     0.965587908  0.568258652 35.468432821    -0.000000000 -0.000000000  0.028194085
  length of vectors
     4.106630087  6.629211451 35.486124115     0.243598869  0.150866901  0.028194085

VASP's OUTCAR for polymorph S221, relaxed in r2SCAN+D3(BJ)
  FREE ENERGIE OF THE ION-ELECTRON SYSTEM (eV)
  ---------------------------------------------------
  free  energy   TOTEN  =      -924.04284282 eV
  energy  without entropy=     -924.01305105  energy(sigma->0) =     -924.02794694
 Edisp (eV)   -3.52419
  in kB      -3.08060    -6.04971    -2.03618    -0.39621     0.48845    -0.75626
  external pressure =       -3.72 kB  Pullay stress =        0.00 kB
 VOLUME and BASIS-vectors are now :
 -----------------------------------------------------------------------------
  energy-cutoff  :      600.00
  volume of cell :      947.91
      direct lattice vectors                 reciprocal lattice vectors
     4.093754629 -0.000000000  0.000000000     0.244274533 -0.000818945 -0.013879180
     0.021662972  6.461624755  0.000000000     0.000000000  0.154759838 -0.013126273
     2.046241792  3.039389970 35.834657514    -0.000000000 -0.000000000  0.027905946
  length of vectors
     4.093754629  6.461661068 36.021489087     0.244669879  0.155315506  0.027905946

VASP's OUTCAR for polymorph S221, relaxed in r2SCAN+D4
  FREE ENERGIE OF THE ION-ELECTRON SYSTEM (eV)
  ---------------------------------------------------
  free  energy   TOTEN  =      -922.95872319 eV
  energy  without entropy=     -922.92802566  energy(sigma->0) =     -922.94337443
  Edisp (eV):   -2.41059
  in kB      -2.41516    -4.98741    -1.71617     0.42919    -0.06880    -0.72574
  external pressure =       -3.04 kB  Pullay stress =        0.00 kB
 VOLUME and BASIS-vectors are now :
 -----------------------------------------------------------------------------
  energy-cutoff  :      600.00
  volume of cell :      957.17
      direct lattice vectors                 reciprocal lattice vectors
     4.099653164  0.000000000 -0.000000000     0.243923073  0.000798699  0.013875930
    -0.021202706  6.475319571 -0.000000000     0.000000000  0.154432532  0.013051383
    -2.041141910 -3.047189698 36.056349506     0.000000000  0.000000000  0.027734366
  length of vectors
     4.099653164  6.475354284 36.242405619     0.244318737  0.154983050  0.027734366

VASP's OUTCAR for polymorph S221, relaxed in r2SCAN+rVV10
  FREE ENERGIE OF THE ION-ELECTRON SYSTEM (eV)
  ---------------------------------------------------
  free  energy   TOTEN  =      -906.60537674 eV
  energy  without entropy=     -906.57724639  energy(sigma->0) =     -906.59131157
  in kB      -3.96119    -6.88134    -4.59607    -0.08443     0.56933    -1.67084
  external pressure =       -5.15 kB  Pullay stress =        0.00 kB
 VOLUME and BASIS-vectors are now :
 -----------------------------------------------------------------------------
  energy-cutoff  :      600.00
  volume of cell :      941.67
      direct lattice vectors                 reciprocal lattice vectors
     4.089060220 -0.000000000 -0.000000000     0.244554970  0.000642827  0.013684827
    -0.016960234  6.452299815  0.000000000     0.000000000  0.154983499  0.013366513
    -1.989115188 -3.078171220 35.691113940     0.000000000 -0.000000000  0.028018178
  length of vectors
     4.089060220  6.452322106 35.878786651     0.244938403  0.155558827  0.028018178

VASP's OUTCAR for ZrPo2 (P-3m1), relaxed in r2SCAN+D3(BJ)
  FREE ENERGIE OF THE ION-ELECTRON SYSTEM (eV)
  ---------------------------------------------------
  free  energy   TOTEN  =      -146.20822002 eV
  energy  without entropy=     -146.20240753  energy(sigma->0) =     -146.20531377
 Edisp (eV)   -0.64753
  in kB      -3.40644    -3.40644    -3.51581    -0.00000     0.00000     0.00000
  external pressure =       -3.44 kB  Pullay stress =        0.00 kB
 VOLUME and BASIS-vectors are now :
 -----------------------------------------------------------------------------
  energy-cutoff  :      600.00
  volume of cell :       99.41
      direct lattice vectors                 reciprocal lattice vectors
     4.049901682 -0.000000000  0.000000000     0.246919574  0.142559083 -0.000000000
    -2.024950841  3.507317740  0.000000000     0.000000000  0.285118166 -0.000000000
     0.000000000  0.000000000  6.998839922    -0.000000000 -0.000000000  0.142880822
  length of vectors
     4.049901682  4.049901682  6.998839922     0.285118166  0.285118166  0.142880822

VASP's OUTCAR for ZrPo2 (P-3m1), relaxed in r2SCAN+D4
  FREE ENERGIE OF THE ION-ELECTRON SYSTEM (eV)
  ---------------------------------------------------
  free  energy   TOTEN  =      -145.94242918 eV
  energy  without entropy=     -145.93676126  energy(sigma->0) =     -145.93959522
  Edisp (eV):   -0.37236
  in kB      -2.38843    -2.38843    -3.96918    -0.00000    -0.00000     0.00000
  external pressure =       -2.92 kB  Pullay stress =        0.00 kB
 VOLUME and BASIS-vectors are now :
 -----------------------------------------------------------------------------
  energy-cutoff  :      600.00
  volume of cell :      101.56
      direct lattice vectors                 reciprocal lattice vectors
     4.062933544 -0.000000000  0.000000000     0.246127580  0.142101824 -0.000000000
    -2.031466772  3.518603663  0.000000000     0.000000000  0.284203649 -0.000000000
     0.000000000  0.000000000  7.104382248    -0.000000000 -0.000000000  0.140758192
  length of vectors
     4.062933544  4.062933544  7.104382248     0.284203649  0.284203649  0.140758192

VASP's OUTCAR for ZrPo2 (P-3m1), relaxed in r2SCAN+rVV10
  FREE ENERGIE OF THE ION-ELECTRON SYSTEM (eV)
  ---------------------------------------------------
  free  energy   TOTEN  =      -144.24066754 eV
  energy  without entropy=     -144.23483228  energy(sigma->0) =     -144.23774991
  in kB      -3.43163    -3.43163    -3.59697    -0.00000     0.00000     0.00000
  external pressure =       -3.49 kB  Pullay stress =        0.00 kB
 VOLUME and BASIS-vectors are now :
 -----------------------------------------------------------------------------
  energy-cutoff  :      600.00
  volume of cell :       99.64
      direct lattice vectors                 reciprocal lattice vectors
     4.054656480 -0.000000000  0.000000000     0.246630018  0.142391907 -0.000000000
    -2.027328240  3.511435515  0.000000000     0.000000000  0.284783814 -0.000000000
     0.000000000  0.000000000  6.998049721    -0.000000000 -0.000000000  0.142896956
  length of vectors
     4.054656480  4.054656480  6.998049721     0.284783814  0.284783814  0.142896956

VASP's OUTCAR for ZrF4 (P4_2/m), relaxed in r2SCAN+D3(BJ)
  FREE ENERGIE OF THE ION-ELECTRON SYSTEM (eV)
  ---------------------------------------------------
  free  energy   TOTEN  =      -460.35047111 eV
  energy  without entropy=     -460.35047111  energy(sigma->0) =     -460.35047111
 Edisp (eV)   -2.42172
  in kB      -6.17450    -6.17450    -6.10523     0.00000     0.00000     0.00000
  external pressure =       -6.15 kB  Pullay stress =        0.00 kB
 VOLUME and BASIS-vectors are now :
 -----------------------------------------------------------------------------
  energy-cutoff  :      600.00
  volume of cell :      480.71
      direct lattice vectors                 reciprocal lattice vectors
     0.000000000  0.000000000  7.711696098     0.000000000  0.000000000  0.129673160
     7.895229824  0.000000000  0.000000000     0.126658758  0.000000000  0.000000000
     0.000000000  7.895229824  0.000000000     0.000000000  0.126658758  0.000000000
  length of vectors
     7.711696098  7.895229824  7.895229824     0.129673160  0.126658758  0.126658758

VASP's OUTCAR for ZrF4 (P4_2/m), relaxed in r2SCAN+D4
  FREE ENERGIE OF THE ION-ELECTRON SYSTEM (eV)
  ---------------------------------------------------
  free  energy   TOTEN  =      -459.61559415 eV
  energy  without entropy=     -459.61559415  energy(sigma->0) =     -459.61559415
  Edisp (eV):   -1.68202
  in kB      -6.12443    -6.12443    -6.01636     0.00000     0.00000     0.00000
  external pressure =       -6.09 kB  Pullay stress =        0.00 kB
 VOLUME and BASIS-vectors are now :
 -----------------------------------------------------------------------------
  energy-cutoff  :      600.00
  volume of cell :      481.85
      direct lattice vectors                 reciprocal lattice vectors
     0.000000000  0.000000000  7.717295407     0.000000000  0.000000000  0.129579075
     7.901763784  0.000000000  0.000000000     0.126554024  0.000000000  0.000000000
     0.000000000  7.901763784  0.000000000     0.000000000  0.126554024  0.000000000
  length of vectors
     7.717295407  7.901763784  7.901763784     0.129579075  0.126554024  0.126554024

VASP's OUTCAR for ZrF4 (P4_2/m), relaxed in r2SCAN+rVV10
  FREE ENERGIE OF THE ION-ELECTRON SYSTEM (eV)
  ---------------------------------------------------
  free  energy   TOTEN  =      -448.11664594 eV
  energy  without entropy=     -448.11664594  energy(sigma->0) =     -448.11664594
  in kB      -6.36157    -6.36157    -6.57852     0.00000     0.00000     0.00000
  external pressure =       -6.43 kB  Pullay stress =        0.00 kB
 VOLUME and BASIS-vectors are now :
 -----------------------------------------------------------------------------
  energy-cutoff  :      600.00
  volume of cell :      478.63
      direct lattice vectors                 reciprocal lattice vectors
     0.000000000  0.000000000  7.702386470     0.000000000  0.000000000  0.129829892
     7.882942913  0.000000000  0.000000000     0.126856177  0.000000000  0.000000000
     0.000000000  7.882942913  0.000000000     0.000000000  0.126856177  0.000000000
  length of vectors
     7.702386470  7.882942913  7.882942913     0.129829892  0.126856177  0.126856177

VASP's OUTCAR for ZrPo2 (form 2), relaxed in r2SCAN+D3(BJ)
  FREE ENERGIE OF THE ION-ELECTRON SYSTEM (eV)
  ---------------------------------------------------
  free  energy   TOTEN  =      -146.20820034 eV
  energy  without entropy=     -146.20237985  energy(sigma->0) =     -146.20529009
 Edisp (eV)   -0.64722
  in kB      -3.36426    -3.36426    -3.46432    -0.00000     0.00000     0.00000
  external pressure =       -3.40 kB  Pullay stress =        0.00 kB
 VOLUME and BASIS-vectors are now :
 -----------------------------------------------------------------------------
  energy-cutoff  :      600.00
  volume of cell :       99.46
      direct lattice vectors                 reciprocal lattice vectors
     4.049766629  0.000000000  0.000000000     0.246927809  0.142563837 -0.000000000
    -2.024883314  3.507200780  0.000000000    -0.000000000  0.285127674  0.000000000
     0.000000000  0.000000000  7.002525740     0.000000000 -0.000000000  0.142805616
  length of vectors
     4.049766629  4.049766629  7.002525740     0.285127674  0.285127674  0.142805616

VASP's OUTCAR for ZrPo2 (form 2), relaxed in r2SCAN+D4
  FREE ENERGIE OF THE ION-ELECTRON SYSTEM (eV)
  ---------------------------------------------------
  free  energy   TOTEN  =      -145.94246089 eV
  energy  without entropy=     -145.93674589  energy(sigma->0) =     -145.93960339
  Edisp (eV):   -0.37279
  in kB      -2.27436    -2.27436    -3.85392     0.00000     0.00000     0.00000
  external pressure =       -2.80 kB  Pullay stress =        0.00 kB
 VOLUME and BASIS-vectors are now :
 -----------------------------------------------------------------------------
  energy-cutoff  :      600.00
  volume of cell :      101.44
      direct lattice vectors                 reciprocal lattice vectors
     4.062253956  0.000000000  0.000000000     0.246168755  0.142125597 -0.000000000
    -2.031126978  3.518015123  0.000000000    -0.000000000  0.284251194  0.000000000
     0.000000000  0.000000000  7.098178603     0.000000000 -0.000000000  0.140881211
  length of vectors
     4.062253956  4.062253956  7.098178603     0.284251194  0.284251194  0.140881211

VASP's OUTCAR for ZrPo2 (form 2), relaxed in r2SCAN+rVV10
  FREE ENERGIE OF THE ION-ELECTRON SYSTEM (eV)
  ---------------------------------------------------
  free  energy   TOTEN  =      -144.24065825 eV
  energy  without entropy=     -144.23481391  energy(sigma->0) =     -144.23773608
  in kB      -3.24784    -3.24784    -3.48046     0.00000     0.00000     0.00000
  external pressure =       -3.33 kB  Pullay stress =        0.00 kB
 VOLUME and BASIS-vectors are now :
 -----------------------------------------------------------------------------
  energy-cutoff  :      600.00
  volume of cell :       99.64
      direct lattice vectors                 reciprocal lattice vectors
     4.054101984  0.000000000  0.000000000     0.246663750  0.142411383 -0.000000000
    -2.027050992  3.510955308  0.000000000    -0.000000000  0.284822765  0.000000000
     0.000000000  0.000000000  6.999905298     0.000000000 -0.000000000  0.142859076
  length of vectors
     4.054101984  4.054101984  6.999905298     0.284822765  0.284822765  0.142859076

VASP's OUTCAR for ZrF4 (C2/c), relaxed in r2SCAN+D3(BJ)
  FREE ENERGIE OF THE ION-ELECTRON SYSTEM (eV)
  ---------------------------------------------------
  free  energy   TOTEN  =      -345.06683248 eV
  energy  without entropy=     -345.06683248  energy(sigma->0) =     -345.06683248
 Edisp (eV)   -1.78578
  in kB      -6.44811    -6.44342    -6.38662    -0.00000    -0.00000     0.01654
  external pressure =       -6.43 kB  Pullay stress =        0.00 kB
 VOLUME and BASIS-vectors are now :
 -----------------------------------------------------------------------------
  energy-cutoff  :      600.00
  volume of cell :      365.95
      direct lattice vectors                 reciprocal lattice vectors
    -4.565415682  0.000000000  6.220780320    -0.000096684 -0.000000000  0.160680581
     5.901745605 -4.981709718  0.003551165     0.084683301 -0.100367149  0.062148870
     5.901745605  4.981709718  0.003551165     0.084683301  0.100367149  0.062148870
  length of vectors
     7.716289791  7.723214714  7.723214714     0.160680610  0.145283544  0.145283544

VASP's OUTCAR for ZrF4 (C2/c), relaxed in r2SCAN+D4
  FREE ENERGIE OF THE ION-ELECTRON SYSTEM (eV)
  ---------------------------------------------------
  free  energy   TOTEN  =      -344.53139863 eV
  energy  without entropy=     -344.53139863  energy(sigma->0) =     -344.53139863
  Edisp (eV):   -1.24761
  in kB      -6.52199    -6.53586    -6.43476    -0.00000    -0.00000     0.02104
  external pressure =       -6.50 kB  Pullay stress =        0.00 kB
 VOLUME and BASIS-vectors are now :
 -----------------------------------------------------------------------------
  energy-cutoff  :      600.00
  volume of cell :      366.57
      direct lattice vectors                 reciprocal lattice vectors
    -4.566190873  0.000000000  6.224384218    -0.000139056 -0.000000000  0.160556452
     5.904874447 -4.983580690  0.005114131     0.084622040 -0.100329468  0.062078492
     5.904874447  4.983580690  0.005114131     0.084622040  0.100329468  0.062078492
  length of vectors
     7.719654006  7.726813372  7.726813372     0.160556512  0.145191704  0.145191704

VASP's OUTCAR for ZrF4 (C2/c), relaxed in r2SCAN+rVV10
  FREE ENERGIE OF THE ION-ELECTRON SYSTEM (eV)
  ---------------------------------------------------
  free  energy   TOTEN  =      -335.86916953 eV
  energy  without entropy=     -335.86916953  energy(sigma->0) =     -335.86916953
  in kB      -6.37952    -6.41647    -6.34996     0.00000    -0.00000    -0.05972
  external pressure =       -6.38 kB  Pullay stress =        0.00 kB
 VOLUME and BASIS-vectors are now :
 -----------------------------------------------------------------------------
  energy-cutoff  :      600.00
  volume of cell :      365.01
      direct lattice vectors                 reciprocal lattice vectors
    -4.544535472  0.000000000  6.229428971     0.000534185 -0.000000000  0.160918060
     5.896585583 -4.980566333 -0.019574352     0.085000685 -0.100390190  0.062010279
     5.896585583  4.980566333 -0.019574352     0.085000685  0.100390190  0.062010279
  length of vectors
     7.710939499  7.718558524  7.718558524     0.160918946  0.145425518  0.145425518
